# A search for the first reaction for F1-1: Ba12Mg7Be2As6Cl24

Its self-consistent runs, the preliminary ones and those for corrections included. Energies and band edges depend on the cutoff and k-points, and different programs and functionals share no zero
| Program | Functional | Cutoff (eV) | Cell | Å³/atom | k-points | Energy (eV) | Pressure (GPa) | Largest force (eV/Å) |
| --- | --- | --- | --- | --- | --- | --- | --- | --- |
| VASP | r2scan+rvv10 (spin) | 500 | Mg24As16 | 23.670 | 3 | −356.75130 |  | 0.0248 |
| VASP | r2scan+rvv10 | 600 | Mg24As16 | 23.324 | 3 | −356.80963 | 0.010 | 0.0025 |
| VASP | r2scan+rvv10 | 600 | Mg24As16 | 23.324 | 4 | −356.83126 | 0.024 | 0.0031 |
| VASP | r2scan+rvv10 (spin) | 500 | Ba4Cl8 | 29.701 | 8 | −191.42531 |  | 0.0569 |
| VASP | r2scan+rvv10 | 600 | Ba4Cl8 | 28.907 | 6 | −191.47069 | 0.034 | 0.0091 |
| VASP | r2scan+rvv10 | 600 | Ba4Cl8 | 28.907 | 18 | −191.47476 | 0.089 | 0.0081 |
| VASP | r2scan+rvv10 (spin) | 500 | Mg1Be2As2 | 15.918 | 12 | −43.49693 |  | 0.1117 |
| VASP | r2scan+rvv10 | 600 | Mg1Be2As2 | 15.760 | 12 | −43.50403 | −0.032 | 0.0061 |
| VASP | r2scan+rvv10 | 600 | Mg1Be2As2 | 15.760 | 38 | −43.55583 | −0.034 | 0.0327 |
| VASP | r2scan+rvv10 (spin) | 500 | Ta2As2 | 17.284 | 12 | −132.65077 |  | 0.1170 |
| VASP | r2scan+rvv10 | 600 | Ta2As2 | 17.194 | 20 | −132.67961 | 0.028 | 0.0092 |
| VASP | r2scan+rvv10 | 600 | Ta2As2 | 17.194 | 38 | −132.69948 | 0.003 | 0.0106 |
| VASP | r2scan+rvv10 (spin) | 500 | Ta3Be9 | 10.393 | 8 | −194.29904 |  | 0.2074 |
| VASP | r2scan+rvv10 | 600 | Ta3Be9 | 10.340 | 10 | −194.28984 | 0.066 | 0.0141 |
| VASP | r2scan+rvv10 | 600 | Ta3Be9 | 10.340 | 48 | −194.31029 | 0.021 | 0.0894 |
| VASP | r2scan+rvv10 (spin) | 500 | Ta10Be4As2 | 14.933 | 6 | −559.47927 |  | 0.4089 |
| VASP | r2scan+rvv10 | 600 | Ta10Be4As2 | 14.866 | 8 | −559.51899 | 0.012 | 0.0095 |
| VASP | r2scan+rvv10 (spin) | 500 | Ta10Be4As2 | 14.866 | 18 | −559.60783 |  | 0.0745 |
| VASP | r2scan+rvv10 | 500 | Ta10Be4As2 | 14.866 | 18 | −559.60782 |  | 0.0739 |
| VASP | r2scan+rvv10 | 600 | Ta10Be4As2 | 14.866 | 27 | −559.68353 | −0.068 | 0.0809 |
| VASP | r2scan+rvv10 (spin) | 500 | Be1As1Ta4 | 15.619 | 9 | −224.06352 |  | 0.2212 |
| VASP | r2scan+rvv10 | 600 | Be1As1Ta4 | 15.517 | 17 | −224.04241 | −0.021 | 0.0001 |
| VASP | r2scan+rvv10 (spin) | 500 | Be1As1Ta4 | 15.517 | 36 | −224.04696 |  | 0.0509 |
| VASP | r2scan+rvv10 | 500 | Be1As1Ta4 | 15.517 | 36 | −224.04696 |  | 0.0520 |
| VASP | r2scan+rvv10 | 600 | Be1As1Ta4 | 15.517 | 59 | −224.08305 | 0.116 | 0.0261 |
